# Infrared spectrum and reflectivity: Na2Li2TiSiF12, polymorph F3

The nominal charges in Na2Li2TiSiF12 are Na +1, Li +1, Ti +4, Si +4 and F -1.

Settings, polymorph F3 of Na2Li2TiSiF12
Our DFT code, 500 eV, 0 K, no spin or spin–orbit coupling; structure and forces: r²SCAN+rVV10; field response: r²SCAN
share of the polymorph at 300 K that each stands for: ordering S20 (P2), 72%
error bars cover: for a frequency the k-mesh, cutoff, step and force noise, and for strengths the field's k-mesh; never the functional's error or temperature
not calculated: line widths, overtones, free carriers

Strongest infrared lines, then the highest, ordering S20 (P2) (51 allowed)
cm⁻¹         symmetry  km/mol per formula unit  share  kinetic energy; motion
717.3        B         648                      11%    Si 58%, F 39%; stretches Si–F
622.6        A         642                      11%    F 57%, Ti 34%
574.4        B         549                      10%    F 56%, Ti 39%
590.1        B         505                      9%     F 51%, Ti 39%
402.6        B         495                      9%     Li 79%, F 20%
786.8 ± 1.3  A         233                      4%     Si 56%, F 36%; stretches Si–F
737.3        B         409                      7%     Si 60%, F 36%; stretches Si–F
whole strength: 5648 ± 1 km/mol per formula unit (field response in HSE06: 5705) (the bar is only the change on another k-mesh)
widest bands in which a diagonal entry of the undamped permittivity is negative (a weak mode's narrow break can end one,
  so the unbroken band may be wider): 738–797 cm⁻¹ along x and z; 660–700 cm⁻¹ along y
highest longitudinal mode: 825 cm⁻¹ (12.1 µm)
the widest bands were found on a grid that stops at some weak modes' narrow breaks and steps over others; with no break under 0.5
  cm⁻¹ ending one, the widest is 623–700 cm⁻¹ along y; only bands with an end that moves by over 3% are named, and only for this
  ordering
